# A shear to the peak of the stress for F1-1: Na2Li3In2Cu3Ag2Sn4S2O12

Its self-consistent runs, the preliminary ones and those for corrections included. Energies and band edges depend on the cutoff and k-points, and different programs and functionals share no zero. A gap that is reported also takes in k-points off these meshes
| Program | Functional | Cutoff (eV) | Cell | Å³/atom | k-points | Energy (eV) | Band edges on its mesh (eV) | Pressure (GPa) | Largest force (eV/Å) |
| --- | --- | --- | --- | --- | --- | --- | --- | --- | --- |
| Our DFT code | r2scan+rvv10 | 500 | Na2Li3Ag2Cu3In2Sn4O12S2 | 14.077 | 26 | −82693.80006 | 9.1704 9.8615 | 0.001 | 0.0027 |
| Our DFT code | r2scan+rvv10 | 500 | Na2Li3Ag2Cu3In2Sn4O12S2 | 14.077 | 52 | −82693.79966 | 9.1705 9.8615 | 0.001 | 0.0032 |
| Our DFT code | r2scan+rvv10 | 500 | Na2Li3Ag2Cu3In2Sn4O12S2 | 14.077 | 50 | −82693.80015 | 9.1703 9.9007 | 0.001 | 0.0027 |
| Our DFT code | r2scan+rvv10 | 500 | Na2Li3Ag2Cu3In2Sn4O12S2 | 14.077 | 43 | −82693.79504 | 9.1692 9.9382 | −0.020 | 0.0012 |
| Our DFT code | r2scan+rvv10 | 500 | Na2Li3Ag2Cu3In2Sn4O12S2 | 14.218 | 43 | −82693.77375 | 9.0481 9.7818 | −0.877 | 0.0015 |
| Our DFT code | r2scan+rvv10 | 500 | Na2Li3Ag2Cu3In2Sn4O12S2 | 14.218 | 43 | −82693.77443 | 9.0054 9.7876 | −0.889 | 0.0018 |
| Our DFT code | r2scan+rvv10 | 500 | Na2Li3Ag2Cu3In2Sn4O12S2 | 14.218 | 43 | −82693.77843 | 9.0225 9.7675 | −0.636 | 0.0007 |
| Our DFT code | r2scan+rvv10 | 500 | Na2Li3Ag2Cu3In2Sn4O12S2 | 14.077 | 43 | −82693.78903 | 9.1650 9.9392 | −0.003 | 0.0006 |
| Our DFT code | r2scan+rvv10 | 500 | Na2Li3Ag2Cu3In2Sn4O12S2 | 14.077 | 43 | −82693.79252 | 9.1579 9.9384 | −0.001 | 0.0015 |
| Our DFT code | r2scan+rvv10 | 500 | Na2Li3Ag2Cu3In2Sn4O12S2 | 14.072 | 43 | −82693.79513 | 9.1724 9.9451 | 0.001 | 0.0011 |
| Our DFT code | r2scan+rvv10 | 500 | Na2Li3Ag2Cu3In2Sn4O12S2 | 14.057 | 43 | −82693.72311 | 9.1782 9.9833 | 0.010 | 0.0016 |
| Our DFT code | r2scan+rvv10 | 500 | Na2Li3Ag2Cu3In2Sn4O12S2 | 14.060 | 43 | −82693.72310 | 9.1718 9.9794 | −0.002 | 0.0026 |
| Our DFT code | r2scan+rvv10 | 500 | Na2Li3Ag2Cu3In2Sn4O12S2 | 14.043 | 43 | −82693.51399 | 9.1745 10.0118 | −0.022 | 0.0008 |
| Our DFT code | r2scan+rvv10 | 500 | Na2Li3Ag2Cu3In2Sn4O12S2 | 14.039 | 43 | −82693.51385 | 9.1717 10.0165 | −0.004 | 0.0012 |
| Our DFT code | r2scan+rvv10 | 500 | Na2Li3Ag2Cu3In2Sn4O12S2 | 14.018 | 43 | −82693.22583 | 9.2021 10.0261 | −0.112 | 0.0018 |
| Our DFT code | r2scan+rvv10 | 500 | Na2Li3Ag2Cu3In2Sn4O12S2 | 13.994 | 43 | −82693.22575 | 9.2301 10.0568 | 0.011 | 0.0011 |
| Our DFT code | r2scan+rvv10 | 500 | Na2Li3Ag2Cu3In2Sn4O12S2 | 13.948 | 43 | −82693.13258 | 9.3285 9.9358 | 0.849 | 0.0019 |
| Our DFT code | r2scan+rvv10 | 500 | Na2Li3Ag2Cu3In2Sn4O12S2 | 14.103 | 43 | −82693.19082 | 9.1989 9.7556 | 0.017 | 0.0017 |
| Our DFT code | r2scan+rvv10 | 500 | Na2Li3Ag2Cu3In2Sn4O12S2 | 14.120 | 43 | −82693.19635 | 9.1817 9.7402 | −0.080 | 0.0022 |
| Our DFT code | r2scan+rvv10 | 500 | Na2Li3Ag2Cu3In2Sn4O12S2 | 14.110 | 43 | −82693.19705 | 9.1898 9.7525 | −0.012 | 0.0011 |
| Our DFT code | r2scan+rvv10 | 500 | Na2Li3Ag2Cu3In2Sn4O12S2 | 14.107 | 43 | −82693.19717 | 9.1914 9.7546 | 0.001 | 0.0016 |
| Our DFT code | r2scan+rvv10 | 500 | Na2Li3Ag2Cu3In2Sn4O12S2 | 14.016 | 43 | −82693.37508 | 9.1927 10.0414 | 0.019 | 0.0019 |
| Our DFT code | r2scan+rvv10 | 500 | Na2Li3Ag2Cu3In2Sn4O12S2 | 14.020 | 43 | −82693.37513 | 9.1880 10.0363 | −0.004 | 0.0015 |
| Our DFT code | r2scan+rvv10 | 500 | Na2Li3Ag2Cu3In2Sn4O12S2 | 13.971 | 43 | −82693.08557 | 9.3551 10.0399 | −0.067 | 0.0021 |
| Our DFT code | r2scan+rvv10 | 500 | Na2Li3Ag2Cu3In2Sn4O12S2 | 13.952 | 43 | −82693.08843 | 9.3908 10.0627 | 0.017 | 0.0024 |
| Our DFT code | r2scan+rvv10 | 500 | Na2Li3Ag2Cu3In2Sn4O12S2 | 13.954 | 43 | −82693.08889 | 9.3937 10.0592 | 0.001 | 0.0009 |
| Our DFT code | r2scan+rvv10 | 500 | Na2Li3Ag2Cu3In2Sn4O12S2 | 14.007 | 43 | −82693.30103 | 9.2062 10.0479 | 0.004 | 0.0021 |
| Our DFT code | r2scan+rvv10 | 500 | Na2Li3Ag2Cu3In2Sn4O12S2 | 13.980 | 43 | −82693.15128 | 9.2642 10.0616 | 0.009 | 0.0014 |
| Our DFT code | r2scan+rvv10 | 500 | Na2Li3Ag2Cu3In2Sn4O12S2 | 13.981 | 43 | −82693.15149 | 9.2651 10.0614 | 0.001 | 0.0010 |
